# A comparison of methods: In3Ag3N4O16 (part 1 of 2)

The nominal charges in In3Ag3N4O16 are In +3, Ag +1, N +5 and O -2.

VASP's OUTCAR for polymorph S1, relaxed in r2SCAN+D3(BJ)
  FREE ENERGIE OF THE ION-ELECTRON SYSTEM (eV)
  ---------------------------------------------------
  free  energy   TOTEN  =      -555.95757292 eV
  energy  without entropy=     -555.95757292  energy(sigma->0) =     -555.95757292
 Edisp (eV)   -3.48648
  in kB      -4.52099    -4.39256    -4.76819     0.03627    -0.01769    -0.08813
  external pressure =       -4.56 kB  Pullay stress =        0.00 kB
 VOLUME and BASIS-vectors are now :
 -----------------------------------------------------------------------------
  energy-cutoff  :      600.00
  volume of cell :      693.82
      direct lattice vectors                 reciprocal lattice vectors
     5.849487751 -0.001998313  0.001496382     0.170954102  0.003599235  0.008865614
    -0.222861002 10.568254256  0.006922653     0.000024217  0.094602774  0.031668252
    -0.502831367 -3.756059005 11.220884045    -0.000022813 -0.000058845  0.089098818
  length of vectors
     5.849488284 10.570606084 11.843523859     0.171221665  0.099762536  0.089098840

VASP's OUTCAR for polymorph S1, relaxed in r2SCAN+D4
  FREE ENERGIE OF THE ION-ELECTRON SYSTEM (eV)
  ---------------------------------------------------
  free  energy   TOTEN  =      -555.92625228 eV
  energy  without entropy=     -555.92625228  energy(sigma->0) =     -555.92625228
  Edisp (eV):   -3.45021
  in kB      -4.66262    -4.66181    -4.91010     0.04051    -0.02496    -0.12598
  external pressure =       -4.74 kB  Pullay stress =        0.00 kB
 VOLUME and BASIS-vectors are now :
 -----------------------------------------------------------------------------
  energy-cutoff  :      600.00
  volume of cell :      694.55
      direct lattice vectors                 reciprocal lattice vectors
     5.851059733 -0.002663208 -0.007304863     0.170922244  0.003626785  0.009116997
    -0.224120146 10.567726970 -0.002166499     0.000082684  0.094635986  0.031725816
    -0.519336269 -3.765762509 11.234370943     0.000111154  0.000020608  0.089024596
  length of vectors
     5.851064899 10.570103493 11.860091395     0.171203641  0.099812345  0.089024668

VASP's OUTCAR for polymorph S1, relaxed in r2SCAN+rVV10
  FREE ENERGIE OF THE ION-ELECTRON SYSTEM (eV)
  ---------------------------------------------------
  free  energy   TOTEN  =      -539.42708277 eV
  energy  without entropy=     -539.42708277  energy(sigma->0) =     -539.42708277
  in kB      -4.47977    -4.18489    -4.64756     0.08760    -0.08765    -0.01978
  external pressure =       -4.44 kB  Pullay stress =        0.00 kB
 VOLUME and BASIS-vectors are now :
 -----------------------------------------------------------------------------
  energy-cutoff  :      600.00
  volume of cell :      687.16
      direct lattice vectors                 reciprocal lattice vectors
     5.842825982 -0.000622002  0.029654841     0.171100555  0.003561762  0.009827975
    -0.217725423 10.547167927 -0.031905004    -0.000150590  0.094904847  0.031660948
    -0.563439469 -3.723504485 11.158660671    -0.000455141  0.000261888  0.089680897
  length of vectors
     5.842901270 10.549463188 11.776996971     0.171419588  0.100046830  0.089682434

VASP's OUTCAR for polymorph S2, relaxed in r2SCAN+D3(BJ)
  FREE ENERGIE OF THE ION-ELECTRON SYSTEM (eV)
  ---------------------------------------------------
  free  energy   TOTEN  =      -556.02535462 eV
  energy  without entropy=     -556.02535462  energy(sigma->0) =     -556.02535462
 Edisp (eV)   -3.48340
  in kB      -5.11188    -4.79289    -5.00269    -0.00855     0.08134    -0.07333
  external pressure =       -4.97 kB  Pullay stress =        0.00 kB
 VOLUME and BASIS-vectors are now :
 -----------------------------------------------------------------------------
  energy-cutoff  :      600.00
  volume of cell :      691.59
      direct lattice vectors                 reciprocal lattice vectors
     5.882181894  0.001324276 -0.002345671     0.170017457  0.002666514  0.032884427
    -0.169014239 10.579452447  0.015968562    -0.000003343  0.094454959  0.044943750
    -2.065260449 -5.284661095 11.106228216     0.000035913 -0.000135244  0.089981894
  length of vectors
     5.882182511 10.580814472 12.471617730     0.173189005  0.104602485  0.089982003

VASP's OUTCAR for polymorph S2, relaxed in r2SCAN+D4
  FREE ENERGIE OF THE ION-ELECTRON SYSTEM (eV)
  ---------------------------------------------------
  free  energy   TOTEN  =      -556.00337218 eV
  energy  without entropy=     -556.00337218  energy(sigma->0) =     -556.00337218
  Edisp (eV):   -3.45933
  in kB      -4.75279    -4.43881    -4.69143     0.00144     0.04923    -0.07533
  external pressure =       -4.63 kB  Pullay stress =        0.00 kB
 VOLUME and BASIS-vectors are now :
 -----------------------------------------------------------------------------
  energy-cutoff  :      600.00
  volume of cell :      691.77
      direct lattice vectors                 reciprocal lattice vectors
     5.882453994  0.001703082 -0.000509435     0.169999154  0.002652669  0.032817429
    -0.168340906 10.577224249  0.017062140    -0.000023461  0.094469937  0.044914527
    -2.062242597 -5.282482914 11.109711633     0.000007831 -0.000144964  0.089943863
  length of vectors
     5.882454263 10.578577532 12.473297993     0.173158114  0.104603463  0.089943980

VASP's OUTCAR for polymorph S2, relaxed in r2SCAN+rVV10
  FREE ENERGIE OF THE ION-ELECTRON SYSTEM (eV)
  ---------------------------------------------------
  free  energy   TOTEN  =      -539.51241408 eV
  energy  without entropy=     -539.51241408  energy(sigma->0) =     -539.51241408
  in kB      -4.86931    -4.85202    -5.00840    -0.07919     0.05056    -0.02280
  external pressure =       -4.91 kB  Pullay stress =        0.00 kB
 VOLUME and BASIS-vectors are now :
 -----------------------------------------------------------------------------
  energy-cutoff  :      600.00
  volume of cell :      684.52
      direct lattice vectors                 reciprocal lattice vectors
     5.870552313 -0.008252366  0.003375017     0.170326715  0.002857798  0.033094584
    -0.156155383 10.557538892 -0.107989865     0.000108265  0.095174773  0.044397366
    -2.069238636 -5.173950548 11.096459975    -0.000050752  0.000925364  0.090540837
  length of vectors
     5.870559084 10.559245890 12.417042191     0.173535611  0.105020833  0.090545580

VASP's OUTCAR for polymorph S5, relaxed in r2SCAN+D3(BJ)
  FREE ENERGIE OF THE ION-ELECTRON SYSTEM (eV)
  ---------------------------------------------------
  free  energy   TOTEN  =      -555.92867612 eV
  energy  without entropy=     -555.92867612  energy(sigma->0) =     -555.92867612
 Edisp (eV)   -3.63105
  in kB      -5.16136    -4.89929    -5.10692    -0.05540    -0.04938     0.10459
  external pressure =       -5.06 kB  Pullay stress =        0.00 kB
 VOLUME and BASIS-vectors are now :
 -----------------------------------------------------------------------------
  energy-cutoff  :      600.00
  volume of cell :      667.82
      direct lattice vectors                 reciprocal lattice vectors
     6.023373939 -0.005010381 -0.022606098     0.165880051 -0.004616828 -0.036242009
     0.285583942 10.369677243 -0.013860535    -0.000087884  0.096377586 -0.044777548
     2.470696786  4.962491186 10.676238687     0.000351124  0.000115347  0.093531074
  length of vectors
     6.023418444 10.373618290 12.029660589     0.169855791  0.106271706  0.093531804

VASP's OUTCAR for polymorph S5, relaxed in r2SCAN+D4
  FREE ENERGIE OF THE ION-ELECTRON SYSTEM (eV)
  ---------------------------------------------------
  free  energy   TOTEN  =      -555.87583081 eV
  energy  without entropy=     -555.87583081  energy(sigma->0) =     -555.87583081
  Edisp (eV):   -3.56581
  in kB      -5.82892    -5.58298    -5.71603    -0.09980    -0.04840    -0.02056
  external pressure =       -5.71 kB  Pullay stress =        0.00 kB
 VOLUME and BASIS-vectors are now :
 -----------------------------------------------------------------------------
  energy-cutoff  :      600.00
  volume of cell :      669.58
      direct lattice vectors                 reciprocal lattice vectors
     6.024412588 -0.005561751 -0.023209385     0.165847706 -0.004608538 -0.036164743
     0.284685102 10.377431154 -0.016878856    -0.000083209  0.096292583 -0.044673245
     2.469609759  4.962932591 10.692935059     0.000359847  0.000141995  0.093370679
  length of vectors
     6.024459863 10.381349038 12.044439897     0.169807505  0.106150682  0.093371480

VASP's OUTCAR for polymorph S5, relaxed in r2SCAN+rVV10
  FREE ENERGIE OF THE ION-ELECTRON SYSTEM (eV)
  ---------------------------------------------------
  free  energy   TOTEN  =      -539.46680164 eV
  energy  without entropy=     -539.46680164  energy(sigma->0) =     -539.46680164
  in kB      -5.48662    -5.55491    -5.49899    -0.06299    -0.05160     0.00125
  external pressure =       -5.51 kB  Pullay stress =        0.00 kB
 VOLUME and BASIS-vectors are now :
 -----------------------------------------------------------------------------
  energy-cutoff  :      600.00
  volume of cell :      660.31
      direct lattice vectors                 reciprocal lattice vectors
     6.011247295  0.002933339  0.003570628     0.166379109 -0.004683575 -0.037033434
     0.288576934 10.352744209 -0.012817607    -0.000020164  0.096537148 -0.045360721
     2.500947245  4.983880154 10.605632679    -0.000056040  0.000118248  0.094247165
  length of vectors
     6.011249071 10.356773320 11.982205266     0.170515158  0.106663098  0.094247256

VASP's OUTCAR for polymorph S4, relaxed in r2SCAN+D3(BJ)
  FREE ENERGIE OF THE ION-ELECTRON SYSTEM (eV)
  ---------------------------------------------------
  free  energy   TOTEN  =      -555.99400291 eV
  energy  without entropy=     -555.99400291  energy(sigma->0) =     -555.99400291
 Edisp (eV)   -3.63663
  in kB      -4.77051    -4.63065    -4.84563    -0.06693    -0.19592    -0.03897
  external pressure =       -4.75 kB  Pullay stress =        0.00 kB
 VOLUME and BASIS-vectors are now :
 -----------------------------------------------------------------------------
  energy-cutoff  :      600.00
  volume of cell :      665.17
      direct lattice vectors                 reciprocal lattice vectors
     5.990409046  0.002819495  0.016331072     0.166845103  0.004971678  0.031569588
    -0.306632657 10.388217821 -0.015417296    -0.000169281  0.096325380  0.045463967
    -1.872410896 -5.049189935 10.690843764    -0.000255113  0.000131316  0.093555325
  length of vectors
     5.990431970 10.392753763 11.970563143     0.169878324  0.106515631  0.093555765

VASP's OUTCAR for polymorph S4, relaxed in r2SCAN+D4
  FREE ENERGIE OF THE ION-ELECTRON SYSTEM (eV)
  ---------------------------------------------------
  free  energy   TOTEN  =      -555.94186603 eV
  energy  without entropy=     -555.94186603  energy(sigma->0) =     -555.94186603
  Edisp (eV):   -3.57735
  in kB      -5.44231    -5.17799    -5.30026    -0.08227    -0.04194     0.00807
  external pressure =       -5.31 kB  Pullay stress =        0.00 kB
 VOLUME and BASIS-vectors are now :
 -----------------------------------------------------------------------------
  energy-cutoff  :      600.00
  volume of cell :      666.49
      direct lattice vectors                 reciprocal lattice vectors
     5.993361189  0.005477663  0.021986208     0.166731793  0.004874796  0.031357828
    -0.302170793 10.386504397 -0.007991932    -0.000254268  0.096306256  0.045318790
    -1.865527530 -5.041364053 10.702857635    -0.000342697  0.000061899  0.093402414
  length of vectors
     5.993404019 10.390902013 11.976923897     0.169724977  0.106436612  0.093403064

VASP's OUTCAR for polymorph S4, relaxed in r2SCAN+rVV10
  FREE ENERGIE OF THE ION-ELECTRON SYSTEM (eV)
  ---------------------------------------------------
  free  energy   TOTEN  =      -539.54440596 eV
  energy  without entropy=     -539.54440596  energy(sigma->0) =     -539.54440596
  in kB      -3.94908    -3.80195    -3.98968     0.04841    -0.11600    -0.07719
  external pressure =       -3.91 kB  Pullay stress =        0.00 kB
 VOLUME and BASIS-vectors are now :
 -----------------------------------------------------------------------------
  energy-cutoff  :      600.00
  volume of cell :      656.00
      direct lattice vectors                 reciprocal lattice vectors
     5.967213918 -0.001566138  0.001089808     0.167577824  0.005041179  0.032273218
    -0.307599155 10.360957630 -0.021213899     0.000017052  0.096609775  0.045467429
    -1.894976461 -4.997894875 10.620301794    -0.000017162  0.000192459  0.094246792
  length of vectors
     5.967214223 10.365544379 11.889520561     0.170731664  0.106774229  0.094246990

VASP's OUTCAR for polymorph S10, relaxed in r2SCAN+D3(BJ)
  FREE ENERGIE OF THE ION-ELECTRON SYSTEM (eV)
  ---------------------------------------------------
  free  energy   TOTEN  =      -277.98547367 eV
  energy  without entropy=     -277.98547367  energy(sigma->0) =     -277.98547367
 Edisp (eV)   -1.85741
  in kB      -5.29221    -4.87113    -5.15385    -0.02767    -0.15332     0.14106
  external pressure =       -5.11 kB  Pullay stress =        0.00 kB
 VOLUME and BASIS-vectors are now :
 -----------------------------------------------------------------------------
  energy-cutoff  :      600.00
  volume of cell :      324.65
      direct lattice vectors                 reciprocal lattice vectors
     3.393099477 -0.004908049  0.015333819     0.294558721  0.049756765  0.050683192
    -1.566411517  9.272886648  0.000223500     0.000115239  0.107860533  0.009023735
    -1.629019663 -0.861038116 10.312776280    -0.000437975 -0.000076320  0.096891544
  length of vectors
     3.393137674  9.404258178 10.476089266     0.303000597  0.108237404  0.096892564

VASP's OUTCAR for polymorph S10, relaxed in r2SCAN+D4
  FREE ENERGIE OF THE ION-ELECTRON SYSTEM (eV)
  ---------------------------------------------------
  free  energy   TOTEN  =      -277.96994198 eV
  energy  without entropy=     -277.96994198  energy(sigma->0) =     -277.96994198
  Edisp (eV):   -1.83782
  in kB      -5.54464    -5.63086    -5.30811     0.00826     0.11284     0.09289
  external pressure =       -5.49 kB  Pullay stress =        0.00 kB
 VOLUME and BASIS-vectors are now :
 -----------------------------------------------------------------------------
  energy-cutoff  :      600.00
  volume of cell :      325.09
      direct lattice vectors                 reciprocal lattice vectors
     3.398554563 -0.009735383  0.017280000     0.294129860  0.050148983  0.050453873
    -1.582142168  9.270570831  0.008830856     0.000263791  0.107904754  0.008911272
    -1.624594005 -0.847764991 10.313502840    -0.000493033 -0.000176416  0.096868104
  length of vectors
     3.398612437  9.404612451 10.475034701     0.302610126  0.108272417  0.096869519

VASP's OUTCAR for polymorph S10, relaxed in r2SCAN+rVV10
  FREE ENERGIE OF THE ION-ELECTRON SYSTEM (eV)
  ---------------------------------------------------
  free  energy   TOTEN  =      -269.79246876 eV
  energy  without entropy=     -269.79246876  energy(sigma->0) =     -269.79246876
  in kB      -5.32524    -4.98702    -4.58354     0.05474     0.29796     0.04858
  external pressure =       -4.97 kB  Pullay stress =        0.00 kB
 VOLUME and BASIS-vectors are now :
 -----------------------------------------------------------------------------
  energy-cutoff  :      600.00
  volume of cell :      320.87
      direct lattice vectors                 reciprocal lattice vectors
     3.384179066  0.002627114 -0.013228952     0.295654791  0.049631282  0.051337611
    -1.556124408  9.276463583 -0.006372444    -0.000048292  0.107797819  0.009053469
    -1.631561698 -0.859678615 10.227316298     0.000382397  0.000131364  0.097849407
  length of vectors
     3.384205942  9.406079969 10.392258636     0.304155503  0.108177343  0.097850242

VASP's OUTCAR for polymorph S6, relaxed in r2SCAN+D3(BJ)
  FREE ENERGIE OF THE ION-ELECTRON SYSTEM (eV)
  ---------------------------------------------------
  free  energy   TOTEN  =      -555.91573068 eV
  energy  without entropy=     -555.91573068  energy(sigma->0) =     -555.91573068
 Edisp (eV)   -3.59847
  in kB      -4.30376    -4.20524    -4.38100    -0.09049    -0.07362     0.08706
  external pressure =       -4.30 kB  Pullay stress =        0.00 kB
 VOLUME and BASIS-vectors are now :
 -----------------------------------------------------------------------------
  energy-cutoff  :      600.00
  volume of cell :      671.83
      direct lattice vectors                 reciprocal lattice vectors
     5.949541431  0.002037204  0.019433736     0.167930715  0.005594741  0.045171795
    -0.351083361 10.552300483 -0.001764465    -0.000176178  0.094767562  0.044001795
    -2.710611656 -4.969701337 10.692493952    -0.000305245  0.000005470  0.093448712
  length of vectors
     5.949573520 10.558139425 12.098544286     0.173989992  0.104484830  0.093449210

VASP's OUTCAR for polymorph S6, relaxed in r2SCAN+D4
  FREE ENERGIE OF THE ION-ELECTRON SYSTEM (eV)
  ---------------------------------------------------
  free  energy   TOTEN  =      -555.87050181 eV
  energy  without entropy=     -555.87050181  energy(sigma->0) =     -555.87050181
  Edisp (eV):   -3.55126
  in kB      -4.09161    -4.02834    -4.21487    -0.12012    -0.02419     0.09740
  external pressure =       -4.11 kB  Pullay stress =        0.00 kB
 VOLUME and BASIS-vectors are now :
 -----------------------------------------------------------------------------
  energy-cutoff  :      600.00
  volume of cell :      672.13
      direct lattice vectors                 reciprocal lattice vectors
     5.950931527  0.002885751  0.019191643     0.167892536  0.005570694  0.045172795
    -0.349661438 10.553034653 -0.001819197    -0.000187840  0.094760833  0.043996663
    -2.712392929 -4.970531666 10.694043451    -0.000301334  0.000006123  0.093436417
  length of vectors
     5.950963173 10.558826015 12.100653940     0.173952630  0.104476587  0.093436903

VASP's OUTCAR for polymorph S6, relaxed in r2SCAN+rVV10
  FREE ENERGIE OF THE ION-ELECTRON SYSTEM (eV)
  ---------------------------------------------------
  free  energy   TOTEN  =      -539.44316504 eV
  energy  without entropy=     -539.44316504  energy(sigma->0) =     -539.44316504
  in kB      -4.50201    -4.84601    -4.64402     0.04016     0.17138     0.07089
  external pressure =       -4.66 kB  Pullay stress =        0.00 kB
 VOLUME and BASIS-vectors are now :
 -----------------------------------------------------------------------------
  energy-cutoff  :      600.00
  volume of cell :      663.37
      direct lattice vectors                 reciprocal lattice vectors
     5.941293538 -0.026754204  0.031821435     0.168083491  0.004900311  0.047067129
    -0.306759865 10.537923335 -0.001653727     0.000189406  0.094907844  0.044431251
    -2.818859386 -4.948226735 10.581728563    -0.000505432  0.000000096  0.094367922
  length of vectors
     5.941438992 10.542387422 12.016817193     0.174617833  0.104793467  0.094369275

VASP's OUTCAR for polymorph S3, relaxed in r2SCAN+D3(BJ)
  FREE ENERGIE OF THE ION-ELECTRON SYSTEM (eV)
  ---------------------------------------------------
  free  energy   TOTEN  =      -555.96273340 eV
  energy  without entropy=     -555.96273340  energy(sigma->0) =     -555.96273340
 Edisp (eV)   -3.63653
  in kB      -5.40709    -5.31788    -5.53197     0.08139    -0.03216     0.18622
  external pressure =       -5.42 kB  Pullay stress =        0.00 kB
 VOLUME and BASIS-vectors are now :
 -----------------------------------------------------------------------------
  energy-cutoff  :      600.00
  volume of cell :      663.49
      direct lattice vectors                 reciprocal lattice vectors
     6.033071011  0.004350260  0.001526454     0.165741628  0.003028148  0.036565696
    -0.188859736 10.500964869 -0.013579920    -0.000079512  0.095283145  0.042708213
    -2.225867298 -4.698488479 10.478307144    -0.000024248  0.000123046  0.095485286
  length of vectors
     6.033072773 10.502671831 11.697230434     0.169754255  0.104416835  0.095485369

VASP's OUTCAR for polymorph S3, relaxed in r2SCAN+D4
  FREE ENERGIE OF THE ION-ELECTRON SYSTEM (eV)
  ---------------------------------------------------
  free  energy   TOTEN  =      -555.92395627 eV
  energy  without entropy=     -555.92395627  energy(sigma->0) =     -555.92395627
  Edisp (eV):   -3.59516
  in kB      -5.43139    -5.19510    -5.62220     0.05721     0.02499     0.09215
  external pressure =       -5.42 kB  Pullay stress =        0.00 kB
 VOLUME and BASIS-vectors are now :
 -----------------------------------------------------------------------------
  energy-cutoff  :      600.00
  volume of cell :      663.85
      direct lattice vectors                 reciprocal lattice vectors
     6.034237870  0.003962919  0.002871318     0.165701630  0.003054599  0.036513713
    -0.189571473 10.499864572 -0.018091223    -0.000082927  0.095311448  0.042728894
    -2.223684508 -4.702265952 10.484600286    -0.000045522  0.000163624  0.095441710
  length of vectors
     6.034239855 10.501591340 11.703970311     0.169704485  0.104451124  0.095441861

VASP's OUTCAR for polymorph S3, relaxed in r2SCAN+rVV10
  FREE ENERGIE OF THE ION-ELECTRON SYSTEM (eV)
  ---------------------------------------------------
  free  energy   TOTEN  =      -539.53474402 eV
  energy  without entropy=     -539.53474402  energy(sigma->0) =     -539.53474402
  in kB      -4.61875    -4.42296    -4.71052     0.09698     0.02295    -0.28418
  external pressure =       -4.58 kB  Pullay stress =        0.00 kB
 VOLUME and BASIS-vectors are now :
 -----------------------------------------------------------------------------
  energy-cutoff  :      600.00
  volume of cell :      653.38
      direct lattice vectors                 reciprocal lattice vectors
     6.022388940 -0.005600761 -0.033623865     0.166251274  0.002918435  0.036090157
    -0.186280962 10.475763229  0.010989560     0.000329678  0.095419030  0.043154721
    -2.167735802 -4.679893954 10.364233196     0.000539006 -0.000091708  0.096556998
  length of vectors
     6.022485407 10.477425094 11.576606397     0.170148473  0.104724543  0.096558546

VASP's OUTCAR for polymorph S7, relaxed in r2SCAN+D3(BJ)
  FREE ENERGIE OF THE ION-ELECTRON SYSTEM (eV)
  ---------------------------------------------------
  free  energy   TOTEN  =      -556.06123099 eV
  energy  without entropy=     -556.06123099  energy(sigma->0) =     -556.06123099
 Edisp (eV)   -3.70986
  in kB      -6.04577    -6.14337    -5.93613    -0.01637    -0.07203    -0.20524
  external pressure =       -6.04 kB  Pullay stress =        0.00 kB
 VOLUME and BASIS-vectors are now :
 -----------------------------------------------------------------------------
  energy-cutoff  :      600.00
  volume of cell :      651.98
      direct lattice vectors                 reciprocal lattice vectors
     6.807941209 -0.013978895 -0.029015510     0.146742341 -0.028628781 -0.020215796
     1.803855728  9.244603354  0.001992851     0.000183952  0.108137250 -0.008936758
     1.592082037  0.852578854 10.349211544     0.000411378 -0.000101088  0.096570761
  length of vectors
     6.808017392  9.418948489 10.505607812     0.150869480  0.108506057  0.096571690

VASP's OUTCAR for polymorph S7, relaxed in r2SCAN+D4
  FREE ENERGIE OF THE ION-ELECTRON SYSTEM (eV)
  ---------------------------------------------------
  free  energy   TOTEN  =      -556.01626905 eV
  energy  without entropy=     -556.01626905  energy(sigma->0) =     -556.01626905
  Edisp (eV):   -3.66511
  in kB      -5.60583    -5.66331    -5.51414    -0.08189    -0.02123    -0.13091
  external pressure =       -5.59 kB  Pullay stress =        0.00 kB
 VOLUME and BASIS-vectors are now :
 -----------------------------------------------------------------------------
  energy-cutoff  :      600.00
  volume of cell :      651.81
      direct lattice vectors                 reciprocal lattice vectors
     6.814011826 -0.014500212 -0.023621000     0.146624760 -0.028667880 -0.020382826
     1.804771367  9.238023643 -0.010321541     0.000199806  0.108199415 -0.008781642
     1.601612919  0.836625649 10.344582479     0.000335005  0.000042498  0.096613653
  length of vectors
     6.814068196  9.412671621 10.501213887     0.150785036  0.108555380  0.096614243

VASP's OUTCAR for polymorph S7, relaxed in r2SCAN+rVV10
  FREE ENERGIE OF THE ION-ELECTRON SYSTEM (eV)
  ---------------------------------------------------
  free  energy   TOTEN  =      -539.66044327 eV
  energy  without entropy=     -539.66044327  energy(sigma->0) =     -539.66044327
  in kB      -5.56821    -5.14957    -5.14391     0.03046     0.06065    -0.11197
  external pressure =       -5.29 kB  Pullay stress =        0.00 kB
 VOLUME and BASIS-vectors are now :
 -----------------------------------------------------------------------------
  energy-cutoff  :      600.00
  volume of cell :      643.66
      direct lattice vectors                 reciprocal lattice vectors
     6.792897546  0.012739952  0.014944322     0.147312111 -0.028617331 -0.020843840
     1.801461495  9.252616894  0.028396538    -0.000183818  0.108139822 -0.008634855
     1.609884612  0.821208992 10.250255850    -0.000214264 -0.000257860  0.097612851
  length of vectors
     6.792925931  9.426398531 10.408355186     0.151506685  0.108484172  0.097613427

VASP's OUTCAR for polymorph S23, relaxed in r2SCAN+D3(BJ)
  FREE ENERGIE OF THE ION-ELECTRON SYSTEM (eV)
  ---------------------------------------------------
  free  energy   TOTEN  =      -555.77357648 eV
  energy  without entropy=     -555.77357648  energy(sigma->0) =     -555.77357648
 Edisp (eV)   -3.62594
  in kB      -5.77191    -5.73823    -5.29499    -0.00660    -0.04908    -0.08873
  external pressure =       -5.60 kB  Pullay stress =        0.00 kB
 VOLUME and BASIS-vectors are now :
 -----------------------------------------------------------------------------
  energy-cutoff  :      600.00
  volume of cell :      667.68
      direct lattice vectors                 reciprocal lattice vectors
     6.042090388 -0.000620895 -0.031386848     0.165312896 -0.002801262 -0.037047415
     0.175617115 10.323909066  0.003017724    -0.000204498  0.096878081 -0.041283010
     2.473590420  4.561750476 10.692722801     0.000485308 -0.000035564  0.093424453
  length of vectors
     6.042171942 10.325403085 11.885391784     0.169436453  0.105307603  0.093425720

VASP's OUTCAR for polymorph S23, relaxed in r2SCAN+D4
  FREE ENERGIE OF THE ION-ELECTRON SYSTEM (eV)
  ---------------------------------------------------
  free  energy   TOTEN  =      -555.72373792 eV
  energy  without entropy=     -555.72373792  energy(sigma->0) =     -555.72373792
  Edisp (eV):   -3.57513
  in kB      -6.51677    -6.34678    -6.18323    -0.15843    -0.05024    -0.04008
  external pressure =       -6.35 kB  Pullay stress =        0.00 kB
 VOLUME and BASIS-vectors are now :
 -----------------------------------------------------------------------------
  energy-cutoff  :      600.00
  volume of cell :      667.71
      direct lattice vectors                 reciprocal lattice vectors
     6.044768521  0.000602608 -0.027716309     0.165262154 -0.002811815 -0.037170440
     0.177790000 10.326584266  0.009295474    -0.000199336  0.096878111 -0.041367814
     2.482089768  4.569765050 10.689842910     0.000428660 -0.000091532  0.093486342
  length of vectors
     6.044832093 10.328118817 11.887651730     0.169414071  0.105340895  0.093487369
